# A search for the first reaction for F2-1: Cs15Na3Nb2V2AsPO24

Its self-consistent runs, the preliminary ones and those for corrections included. Energies and band edges depend on the cutoff and k-points, and different programs and functionals share no zero
| Program | Functional | Cutoff (eV) | Cell | Å³/atom | k-points | Energy (eV) | Pressure (GPa) | Largest force (eV/Å) |
| --- | --- | --- | --- | --- | --- | --- | --- | --- |
| VASP | r2scan+rvv10 (spin) | 500 | Cs12As4O16 | 23.430 | 5 | −525.66112 |  | 0.0414 |
| VASP | r2scan+rvv10 | 600 | Cs12As4O16 | 22.895 | 3 | −525.65860 | 0.043 | 0.0133 |
| VASP | r2scan+rvv10 | 600 | Cs12As4O16 | 22.895 | 12 | −525.66945 | 0.017 | 0.0095 |
| VASP | r2scan+rvv10 (spin) | 500 | Cs12Nb4O16 | 24.878 | 5 | −588.49510 |  | 0.0682 |
| VASP | r2scan+rvv10 | 600 | Cs12Nb4O16 | 24.163 | 4 | −588.59347 | 0.009 | 0.0232 |
| VASP | r2scan+rvv10 | 600 | Cs12Nb4O16 | 24.163 | 12 | −588.59576 | 0.011 | 0.0218 |
| VASP | r2scan+rvv10 (spin) | 500 | Cs4Na2P2O8 | 18.113 | 10 | −214.51287 |  | 0.0725 |
| VASP | r2scan+rvv10 | 600 | Cs4Na2P2O8 | 17.588 | 6 | −214.56288 | −0.027 | 0.0386 |
| VASP | r2scan+rvv10 | 600 | Cs4Na2P2O8 | 17.588 | 25 | −214.56293 | −0.001 | 0.0360 |
| VASP | r2scan+rvv10 (spin) | 500 | Cs4Na2V2O8 | 19.422 | 8 | −228.26300 |  | 0.3905 |
| VASP | r2scan+rvv10 | 600 | Cs4Na2V2O8 | 18.860 | 6 | −228.35001 | −0.008 | 0.0118 |
| VASP | r2scan+rvv10 | 600 | Cs4Na2V2O8 | 18.860 | 25 | −228.34978 | 0.032 | 0.0112 |
| VASP | r2scan+rvv10 (spin) | 500 | Mg4O8 | 9.434 | 8 | −85.56784 |  | 0.1088 |
| VASP | r2scan+rvv10 | 600 | Mg4O8 | 9.289 | 6 | −85.58660 | 0.085 | 0.0065 |
| VASP | r2scan+rvv10 | 600 | Mg4O8 | 9.289 | 22 | −85.58614 | 0.089 | 0.0067 |
| VASP | r2scan+rvv10 (spin) | 500 | Mg1O1 | 9.263 | 16 | −15.89598 |  | 0.0000 |
| VASP | r2scan+rvv10 | 600 | Mg1O1 | 9.173 | 16 | −15.89379 | 0.041 | 0.0000 |
| VASP | r2scan+rvv10 | 600 | Mg1O1 | 9.173 | 47 | −15.89402 | 0.042 | 0.0000 |
| VASP | r2scan+rvv10 (spin) | 500 | Mg12O12 | 9.341 | 7 | −189.66485 |  | 0.0317 |
| VASP | r2scan+rvv10 | 600 | Mg12O12 | 9.227 | 6 | −189.64492 | 0.024 | 0.0032 |
| VASP | r2scan+rvv10 | 600 | Mg12O12 | 9.227 | 14 | −189.64770 | 0.016 | 0.0028 |
| VASP | r2scan+rvv10 (spin) | 500 | Mg8O8 | 9.372 | 8 | −126.07959 |  | 0.0653 |
| VASP | r2scan+rvv10 | 600 | Mg8O8 | 9.251 | 8 | −126.07333 | 0.035 | 0.0068 |
| VASP | r2scan+rvv10 | 600 | Mg8O8 | 9.251 | 21 | −126.07379 | 0.041 | 0.0067 |
| VASP | r2scan+rvv10 (spin) | 500 | Cs12P4O16 | 22.087 | 5 | −519.88487 |  | 0.0466 |
| VASP | r2scan+rvv10 | 600 | Cs12P4O16 | 21.500 | 5 | −519.95219 | −0.046 | 0.0123 |
| VASP | r2scan+rvv10 | 600 | Cs12P4O16 | 21.500 | 12 | −519.95267 | 0.006 | 0.0138 |
| VASP | r2scan+rvv10 (spin) | 500 | Na1Mg31O32 | 9.306 | 4 | −502.92448 |  | 0.0635 |
| VASP | r2scan+rvv10 | 600 | Na1Mg31O32 | 9.247 | 4 | −502.93112 | 0.037 | 0.0083 |
| VASP | r2scan+rvv10 | 600 | Na1Mg31O32 | 9.247 | 10 | −502.93160 | 0.005 | 0.0081 |
| VASP | r2scan+rvv10 (spin) | 500 | Mg31V1O32 | 9.317 | 4 | −518.58191 |  | 0.2585 |
| VASP | r2scan+rvv10 (spin) | 600 | Mg31V1O32 | 9.198 | 4 | −518.66174 | 0.140 | 0.0122 |
| VASP | r2scan+rvv10 | 500 | Mg31V1O32 | 9.198 | 4 | −515.87260 |  | 0.0971 |
| VASP | r2scan+rvv10 (spin) | 500 | Mg31V1O32 | 9.198 | 4 | −518.65043 |  | 0.0070 |
| VASP | r2scan+rvv10 (spin) | 600 | Mg31V1O32 | 9.198 | 6 | −518.66403 | 0.134 | 0.0121 |
